# HSE06 under pressure for F1-1: Hg2Ge3Ru3Pb4F44

Its self-consistent runs, the preliminary ones and those for corrections included. Energies and band edges depend on the cutoff and k-points, and different programs and functionals share no zero. A gap that is reported also takes in k-points off these meshes
| Program | Functional | Cutoff (eV) | Cell | Å³/atom | k-points | Energy (eV) | Band edges on its mesh (eV) | Pressure (GPa) | Largest force (eV/Å) |
| --- | --- | --- | --- | --- | --- | --- | --- | --- | --- |
| Our DFT code | r2scan+rvv10 (spin) | 500 | Pb4Hg2Ge3Ru3F44 | 13.838 | 36 | −141498.69372 | 3.7513 4.1786 | −0.151 | 0.0014 |
| Our DFT code | r2scan+rvv10 (spin) | 500 | Pb4Hg2Ge3Ru3F44 | 13.977 | 36 | −141498.67662 | 3.5999 4.0308 | −0.396 | 0.0011 |
| Our DFT code | r2scan+rvv10 (spin) | 500 | Pb4Hg2Ge3Ru3F44 | 13.977 | 36 | −141498.67506 | 3.5995 4.0305 | −0.425 | 0.0009 |
| Our DFT code | r2scan+rvv10 (spin) | 500 | Pb4Hg2Ge3Ru3F44 | 13.977 | 36 | −141498.67180 | 3.5952 4.0243 | −0.454 | 0.0011 |
| Our DFT code | r2scan+rvv10 (spin) | 500 | Pb4Hg2Ge3Ru3F44 | 13.838 | 36 | −141498.68835 | 3.7545 4.1870 | −0.110 | 0.0023 |
| Our DFT code | r2scan+rvv10 (spin) | 500 | Pb4Hg2Ge3Ru3F44 | 13.838 | 36 | −141498.68672 | 3.7668 4.1949 | −0.120 | 0.0019 |
| Our DFT code | r2scan+rvv10 (spin) | 500 | Pb4Hg2Ge3Ru3F44 | 13.838 | 36 | −141498.68733 | 3.7511 4.1758 | −0.121 | 0.0010 |
| Our DFT code | r2scan+rvv10 (spin) | 500 | Pb4Hg2Ge3Ru3F44 | 13.564 | 36 | −141498.68036 | 4.0482 4.4697 | 0.435 | 0.0016 |
| Our DFT code | r2scan+rvv10 (spin) | 500 | Pb4Hg2Ge3Ru3F44 | 14.117 | 36 | −141498.65409 | 3.4492 3.8844 | −0.660 | 0.0019 |
| Our DFT code | r2scan+rvv10 (spin) | 500 | Pb4Hg2Ge3Ru3F44 | 13.564 | 36 | −141498.68045 | 4.0473 4.4689 | 0.434 | 0.0016 |
| Our DFT code | r2scan+rvv10 (spin) | 500 | Pb4Hg2Ge3Ru3F44 | 14.117 | 36 | −141498.65403 | 3.4498 3.8850 | −0.660 | 0.0020 |
| Our DFT code | hse06 (spin) | 500 | Pb4Hg2Ge3Ru3F44 | 13.838 | 5 | −141346.29652 | 3.3034 4.5634 |  |  |
| Our DFT code | r2scan+rvv10 (spin) | 500 | Pb4Hg2Ge3Ru3F44 | 13.564 | 36 | −141498.68045 | 4.0473 4.4689 |  |  |
| Our DFT code | r2scan+rvv10 (spin) | 500 | Pb4Hg2Ge3Ru3F44 | 13.838 | 36 | −141498.69372 | 3.7513 4.1786 |  |  |
| Our DFT code | r2scan+rvv10 (spin) | 500 | Pb4Hg2Ge3Ru3F44 | 14.117 | 36 | −141498.65403 | 3.4498 3.8849 |  |  |
| Our DFT code | hse06 (spin) | 500 | Pb4Hg2Ge3Ru3F44 | 13.564 | 5 | −141346.04772 | 3.6319 4.8869 |  |  |
| Our DFT code | hse06 (spin) | 500 | Pb4Hg2Ge3Ru3F44 | 13.838 | 5 | −141346.32969 | 3.3248 4.5809 |  |  |
| Our DFT code | hse06 (spin) | 500 | Pb4Hg2Ge3Ru3F44 | 14.117 | 5 | −141346.54995 | 3.0092 4.2707 |  |  |
